# A search for the first reaction for S15: GeRh8Au3

Its self-consistent runs, the preliminary ones and those for corrections included. Energies and band edges depend on the program, functional, cutoff and k-points. VASP's pressures are less well converged than its energies
| Program | Functional | Cutoff (eV) | Cell | Å³/atom | k-points | Energy (eV) | Pressure (GPa) | Largest force (eV/Å) |
| --- | --- | --- | --- | --- | --- | --- | --- | --- |
| VASP | r2scan+rvv10 (spin) | 500 | Ge4Rh8 | 13.940 | 12 | −243.11786 |  | 0.0621 |
| VASP | r2scan+rvv10 | 600 | Ge4Rh8 | 13.788 | 16 | −243.17480 | 0.119 | 0.0138 |
| VASP | r2scan+rvv10 (spin) | 500 | Ge4Rh8 | 13.788 | 36 | −243.09389 |  | 0.0559 |
| VASP | r2scan+rvv10 | 500 | Ge4Rh8 | 13.788 | 36 | −243.09363 |  | 0.0565 |
| VASP | r2scan+rvv10 | 600 | Ge4Rh8 | 13.788 | 60 | −243.18850 | 0.081 | 0.0554 |
| VASP | r2scan+rvv10 (spin) | 500 | Pd1Au3 | 17.059 | 12 | −169.64740 |  | 0.0000 |
| VASP | r2scan+rvv10 | 600 | Pd1Au3 | 16.533 | 21 | −169.81669 | −0.068 | 0.0000 |
| VASP | r2scan+rvv10 (spin) | 500 | Pd1Au3 | 16.533 | 48 | −169.70462 |  | 0.0000 |
| VASP | r2scan+rvv10 | 500 | Pd1Au3 | 16.533 | 48 | −169.70462 |  | 0.0000 |
| VASP | r2scan+rvv10 | 600 | Pd1Au3 | 16.533 | 180 | −169.71346 | 0.735 | 0.0000 |
| VASP | r2scan+rvv10 (spin) | 500 | Pd3Au8 | 17.012 | 12 | −459.58370 |  | 0.0425 |
| VASP | r2scan+rvv10 | 600 | Pd3Au8 | 16.542 | 18 | −459.67280 | −0.010 | 0.0060 |
| VASP | r2scan+rvv10 (spin) | 500 | Pd3Au8 | 16.542 | 41 | −459.61642 |  | 0.0146 |
| VASP | r2scan+rvv10 | 500 | Pd3Au8 | 16.542 | 41 | −459.61642 |  | 0.0156 |
| VASP | r2scan+rvv10 | 600 | Pd3Au8 | 16.542 | 82 | −459.71308 | −0.235 | 0.0193 |
| VASP | r2scan+rvv10 (spin) | 500 | Au8Pd1 | 17.480 | 9 | −417.02280 |  | 0.0174 |
| VASP | r2scan+rvv10 | 600 | Au8Pd1 | 16.930 | 11 | −416.85483 | 0.189 | 0.0057 |
| VASP | r2scan+rvv10 (spin) | 500 | Au8Pd1 | 16.930 | 26 | −416.87750 |  | 0.0276 |
| VASP | r2scan+rvv10 | 500 | Au8Pd1 | 16.930 | 26 | −416.87749 |  | 0.0264 |
| VASP | r2scan+rvv10 | 600 | Au8Pd1 | 16.930 | 42 | −416.89698 | 0.430 | 0.0222 |
| VASP | r2scan+rvv10 (spin) | 500 | Au5Pd1 | 17.281 | 16 | −268.51936 |  | 0.0145 |
| VASP | r2scan+rvv10 | 600 | Au5Pd1 | 16.796 | 22 | −268.58494 | 0.131 | 0.0166 |
| VASP | r2scan+rvv10 (spin) | 500 | Au5Pd1 | 16.796 | 51 | −268.57999 |  | 0.0399 |
| VASP | r2scan+rvv10 | 500 | Au5Pd1 | 16.796 | 51 | −268.57998 |  | 0.0403 |
| VASP | r2scan+rvv10 | 600 | Au5Pd1 | 16.796 | 92 | −268.60060 | 0.227 | 0.0333 |
